# The study of a defect for S227: MoXeO3

Its self-consistent runs, the preliminary ones and those for corrections included. Energies and band edges depend on the cutoff and k-points, and different programs and functionals share no zero. A gap that is reported also takes in k-points off these meshes
| Program | Functional | Cutoff (eV) | Cell | Å³/atom | k-points | Energy (eV) | Band edges on its mesh (eV) | Pressure (GPa) | Largest force (eV/Å) |
| --- | --- | --- | --- | --- | --- | --- | --- | --- | --- |
| Our DFT code | r2scan+rvv10 | 500 | Mo8Xe8O24 | 22.047 | 6 | −96662.51123 | 2.5621 4.0671 | −0.176 | 0.0775 |
| Our DFT code | r2scan+rvv10 | 500 | Mo8Xe8O24 | 21.981 | 6 | −96662.51372 | 2.5968 4.1036 | 0.001 | 0.0025 |
| Our DFT code | r2scan+rvv10 | 500 | Mo8Xe8O24 | 21.981 | 18 | −96662.51447 | 2.5967 4.1037 | 0.000 | 0.0038 |
| Our DFT code | r2scan (the frozen core as stored) | 500 | Mo8Xe8O24 | 21.981 | 6 | −96699.59219 | 2.6104 4.1090 | 0.738 | 0.0615 |
| Our DFT code | r2scan (the frozen core as stored) | 500 | Mo8Xe8O24 | 21.981 | 18 | −96699.59293 | 2.6104 4.1090 | 0.737 | 0.0614 |
| Our DFT code | r2scan (the frozen core as stored) | 500 | Mo8Xe8O24 | 21.981 | 18 | −96699.59293 | 2.6104 4.1090 |  |  |
| Our DFT code | hse06 (the frozen core as stored) | 500 | Mo8Xe8O24 | 21.981 | 4 | −96500.87717 | 2.1689 4.3531 |  |  |
| Our DFT code | r2scan (the frozen core as stored) | 500 | Mo8Xe8O24 | 21.981 | 12 | −96699.59298 | 2.6104 4.1090 | 0.737 | 0.0614 |
| VASP | r2scan | 420 | Mo8Xe8O24 | 21.981 | 12 | −608.85949 |  | −0.953 | 0.2743 |
| VASP | r2scan+rvv10 | 420 | Mo8Xe8O24 | 21.981 | 12 | −599.07244 |  | −1.666 | 0.2246 |
| Our DFT code | r2scan | 500 | Mo8Xe8O24 | 21.981 | 6 | −96699.57276 | 2.6077 4.1106 | 0.767 | 0.0552 |
| Our DFT code | r2scan | 500 | Mo8Xe8O24 | 21.981 | 18 | −96699.57350 | 2.6076 4.1107 | 0.766 | 0.0545 |
| Our DFT code | r2scan | 500 | Mo8Xe8O24 | 21.981 | 6 | −96699.57276 | 2.6077 4.1106 |  |  |
| Our DFT code | r2scan | 500 | Mo8Xe8O24 | 21.981 | 10 | −96699.57345 | 2.6077 4.1106 |  |  |
| VASP | r2scan+rvv10 | 420 | Mo1 | 15.640 | 120 | −25.88775 |  | −0.450 | 0.0000 |
| VASP | r2scan+rvv10 | 420 | Re2 | 14.697 | 135 | −104.69374 |  | −1.266 | 0.0000 |
| VASP | r2scan+rvv10 | 420 | Xe1 | 1529.880 | 1 | −23.36261 |  | −0.000 | 0.0000 |
| Our DFT code | r2scan+rvv10 (spin) | 500 | Mo8O24 | 13.628 | 11 | −53371.18189 | 5.0993 6.9308 | −1.598 | 0.1811 |
| Our DFT code | r2scan+rvv10 | 500 | Mo8O24 | 12.750 | 10 | −53371.40839 | 5.6987 7.8176 | 0.081 | 0.0400 |
| Our DFT code | r2scan+rvv10 | 500 | Mo8O24 | 12.750 | 33 | −53371.41433 | 5.6982 7.8179 | 0.080 | 0.0423 |
| Our DFT code | r2scan+rvv10 (spin) | 500 | Mo4O12 | 13.665 | 18 | −26685.53289 | 4.9834 6.8655 | −1.328 | 0.1565 |
| Our DFT code | r2scan+rvv10 | 500 | Mo4O12 | 12.621 | 14 | −26685.73024 | 5.9309 8.2729 | 0.019 | 0.0051 |
| Our DFT code | r2scan+rvv10 | 500 | Mo4O12 | 12.621 | 14 | −26685.72896 | 5.9313 8.2729 | 0.018 | 0.0047 |
| Our DFT code | r2scan+rvv10 | 500 | Mo4O12 | 12.621 | 63 | −26685.73033 | 5.9311 8.2316 | 0.018 | 0.0052 |
| Our DFT code | r2scan+rvv10 (spin) | 500 | Re16O56 | 15.255 | 6 | −205841.79006 | 2.9466 6.1978 | −2.559 | 0.2794 |
| Our DFT code | r2scan+rvv10 | 500 | Re16O56 | 13.829 | 4 | −205842.53468 | 4.1862 7.3727 | 0.011 | 0.0231 |
| Our DFT code | r2scan+rvv10 | 500 | Re16O56 | 13.829 | 15 | −205842.53503 | 4.1862 7.3476 | 0.011 | 0.0231 |
| Our DFT code | r2scan+rvv10 (spin) | 500 | Re4O12 | 13.140 | 8 | −50328.03637 |  | −4.482 | 0.1027 |
| Our DFT code | r2scan+rvv10 | 500 | Re4O12 | 12.913 | 11 | −50327.98471 |  | 0.187 | 0.0344 |
| Our DFT code | r2scan+rvv10 (spin) | 420 | Re4O12 | 12.913 | 11 | −50327.95160 |  | 0.223 | 0.0338 |
| Our DFT code | r2scan+rvv10 | 420 | Re4O12 | 12.913 | 11 | −50327.92517 |  | 0.204 | 0.0343 |
| Our DFT code | r2scan+rvv10 (spin) | 420 | Re4O12 | 12.913 | 39 | −50327.92517 |  | 0.203 | 0.0343 |
| Our DFT code | r2scan+rvv10 (spin) | 420 | Re8O24 | 12.913 | 8 | −100656.03131 |  | 0.097 | 0.0344 |
| Our DFT code | r2scan+rvv10 | 420 | Re4O12 | 12.913 | 13 | −50328.01505 |  | 0.097 | 0.0341 |
| Our DFT code | r2scan+rvv10 (spin) | 500 | Re4O12 | 12.913 | 35 | −50328.13611 |  | 0.018 | 0.0344 |

Its other runs
| Program | Run | Functional | Cutoff or basis | Atoms | k-mesh | Charge | Energy (eV) | Levels round the gap (eV) |
| --- | --- | --- | --- | --- | --- | --- | --- | --- |
| VASP | supercell | pbesol | 300 eV | 80 | one point |  | −561.46412 | −1.826 −1.763 −0.222 −0.207 |
| VASP | supercell | pbesol | 300 eV | 80 | one point | +3 | −556.04284 | −2.265 −2.214 −2.202 −0.241 |
| VASP | supercell | pbesol | 300 eV | 80 | one point | +3 | −556.14410 | −2.297 −2.245 −2.239 −0.313 |
| VASP | supercell | pbesol | 300 eV | 80 | one point | +1 | −560.18759 | −1.559 −1.486 −0.796 −0.393 |
| VASP | supercell | pbesol | 300 eV | 80 | one point | +1 | −560.18686 | −1.578 −1.508 −0.784 −0.374 |
| VASP | supercell | pbesol | 300 eV | 80 | one point | +1 | −560.18261 | −1.589 −1.515 −0.765 −0.372 |
| VASP | supercell | pbesol | 300 eV | 80 | one point | +1 | −560.19044 | −1.585 −1.512 −0.783 −0.373 |
| VASP | supercell | pbesol | 300 eV | 80 | one point | +1 | −560.18608 | −1.570 −1.505 −0.797 −0.388 |
| VASP | supercell | pbesol | 300 eV | 80 | one point | -1 | −561.25189 | −2.035 −0.228 −0.143 0.182 |
| VASP | supercell | pbesol | 300 eV | 80 | one point | -1 | −561.26396 | −2.035 −0.230 −0.140 0.188 |
| VASP | supercell | pbesol | 300 eV | 80 | one point | -1 | −561.25727 | −2.055 −0.236 −0.154 0.180 |
| VASP | supercell | pbesol | 300 eV | 80 | one point | -1 | −561.26454 | −2.039 −0.217 −0.153 0.181 |
| VASP | supercell | pbesol | 300 eV | 80 | one point | -1 | −561.25381 | −2.058 −0.246 −0.152 0.175 |
| VASP | supercell | pbesol | 300 eV | 80 | one point |  | −560.92705 | −1.838 −0.654 −0.260 −0.033; −1.897 −1.838 −0.426 −0.259 |
| VASP | supercell | pbesol | 300 eV | 80 | one point |  | −560.91728 | −1.824 −0.671 −0.255 −0.049; −1.876 −1.824 −0.443 −0.255 |
| VASP | supercell | pbesol | 300 eV | 80 | one point |  | −560.91764 | −1.827 −0.671 −0.247 −0.052; −1.879 −1.827 −0.444 −0.247 |
| VASP | supercell | pbesol | 300 eV | 80 | one point | +2 | −558.34262 | −2.166 −2.153 −0.482 −0.098; −2.119 −2.103 −2.090 −0.482 |
| VASP | supercell | pbesol | 300 eV | 80 | one point | +2 | −558.34296 | −2.153 −2.144 −0.494 −0.104; −2.112 −2.087 −2.074 −0.494 |
| VASP | supercell | r2scan+rvv10 | 420 eV | 80 | one point |  | −1198.23540 | −2.373 −2.287 −0.215 −0.207 |
| VASP | supercell | r2scan+rvv10 | 420 eV | 80 | one point | +1 | −1221.37007 | −2.091 −2.011 −0.850 −0.432 |
| VASP | supercell | r2scan+rvv10 | 420 eV | 80 | one point | -1 | −1222.63947 | −2.533 −0.425 −0.141 0.132 |
| VASP | supercell | r2scan+rvv10 | 420 eV | 80 | one point |  | −1222.23331 | −2.346 −0.933 −0.249 −0.134; −2.427 −2.346 −0.391 −0.248 |
| VASP | supercell distorted for a carrier | pbesol | 300 eV | 80 | one point | +1 | −559.98455 | −1.554 −1.492 −1.220 −0.579 |
| VASP | supercell distorted for a carrier | pbesol | 300 eV | 80 | one point | +1 | −559.75342 | −1.579 −1.512 −1.273 −0.695 |
| VASP | supercell distorted for a carrier | pbesol | 300 eV | 80 | one point | +1 | −559.85853 | −1.550 −1.487 −1.272 −0.607 |
| VASP | supercell distorted for a carrier | pbesol | 300 eV | 80 | one point | +1 | −559.85225 | −1.557 −1.492 −1.262 −0.637 |
| VASP | supercell distorted for a carrier | r2scan+rvv10 | 420 eV | 80 | one point | +1 | −1220.91327 | −2.067 −2.004 −1.706 −0.895 |
| VASP | supercell distorted for a carrier | r2scan+rvv10 | 420 eV | 80 | one point | +1 | −1220.96709 | −2.061 −1.998 −1.663 −0.867 |
| VASP | supercell | pbesol | 300 eV | 80 | one point | +1 | −560.19467 | −1.578 −1.503 −0.790 −0.383 |
| VASP | supercell | pbesol | 300 eV | 80 | one point | +1 | −560.18923 | −1.578 −1.513 −0.792 −0.373 |
| VASP | supercell | pbesol | 300 eV | 80 | one point |  | −561.43308 | −1.824 −1.771 −0.238 −0.197 |
